# Charges and bonding: Ca2Hf3Se8S24, polymorph S6

Calculated with VASP (r²SCAN+rVV10, r²SCAN and HSE06).

The nominal charges in Ca2Hf3Se8S24 are Ca +2, Hf +4, Se +4 and S -2.

Charges and bonding of Ca2Hf3Se8S24 in polymorph S6
Structure: S6 (P1), 37 atoms
Method: Bader basins of the density in r²SCAN with rVV10, by critic2

Bader charges (e) and basin volumes (Å³), as each element's mean (± is the change with lighter settings and to HSE06, and at least 0.01)
Ca: +1.52 ± 0.01, nominal charge +2, volume 13.8
Hf: +2.09 ± 0.01, nominal charge +4, volume 12.4, sites from +2.08 to +2.10
Se: +0.09 ± 0.01, nominal charge +4, volume 29.5, sites from -0.03 to +0.19
S: -0.42 ± 0.01, nominal charge -2, volume 26.5, sites from -1.23 to +0.03
Nominal charges are assumed with the formula, for every polymorph alike, and need not be this structure's oxidation states

Hirshfeld charges (e), as each element's mean
Ca +0.17, Hf +0.25, Se +0.04, S -0.06

Least density on the line between neighbours (e/Å³), as a mean, with their mean distance and the ELF there
S–S: 0.98 at 2.08 Å, ELF 0.80
Se–S: 0.78 at 2.23 Å, ELF 0.77
Se–Se: 0.69 at 2.35 Å, ELF 0.76
Hf–S: 0.41 at 2.60 Å, ELF 0.31
Hf–Se: 0.27 at 2.87 Å, ELF 0.20
Ca–S: 0.16 at 2.91 Å, ELF 0.08
Ca–Se: 0.14 at 3.02 Å, ELF 0.07
Hf–Hf: 0.13 at 3.57 Å, ELF 0.13

Range of the smooth density's electrostatic energy at the nuclei, among each element's sites (eV; not core levels: no exchange, correlation or one-centre terms)
Ca 0.21, Hf 0.23, Se 0.68, S 2.83

Wall time and hardware
Rough PBE steps, only to start the orbitals (for the charges), in VASP at 600 eV, 37 atoms of S6 (P1), 8 k-points, 160 bands: 301 s on 16 CPU cores (Intel(R) Xeon(R) Processor)
r²SCAN+rVV10, self-consistent (for the charges), in VASP at 600 eV, 37 atoms of S6 (P1), 8 k-points, 160 bands: 886 s on 16 CPU cores (Intel(R) Xeon(R) Processor)
r²SCAN+rVV10, ELF of converged orbitals (for the charges), in VASP at 600 eV, 37 atoms of S6 (P1), 8 k-points, 160 bands: 22 s on 16 CPU cores (Intel(R) Xeon(R) Processor)
Rough PBE steps, only to start the orbitals (for the charges' error bars), in VASP at 500 eV, 37 atoms of S6 (P1), 4 k-points, 158 bands: 67 s on 16 CPU cores (Intel(R) Xeon(R) Processor)
r²SCAN, self-consistent (for the charges' error bars), in VASP at 500 eV, 37 atoms of S6 (P1), 4 k-points, 158 bands: 128 s on 16 CPU cores (Intel(R) Xeon(R) Processor)
HSE06, self-consistent from converged r²SCAN orbitals (for the charges' error bars), in VASP at 500 eV, 37 atoms of S6 (P1), 4 k-points, 156 bands: 1475 s on 16 CPU cores (Intel(R) Xeon(R) Processor)
Bader basins in critic2, 37 atoms of S6 (P1), grid 128×128×200: 23.2 s with 16 CPU threads (Intel(R) Xeon(R) Processor)
Hirshfeld charges in critic2, 37 atoms of S6 (P1), grid 128×128×200: 37.4 s with 16 CPU threads (Intel(R) Xeon(R) Processor)
